# A search for the first reaction for S6: Tl4Bi3Sb13

Its self-consistent runs, the preliminary ones and those for corrections included. Energies and band edges depend on the cutoff and k-points, and different programs and functionals share no zero
| Program | Functional | Cutoff (eV) | Cell | Å³/atom | k-points | Energy (eV) | Pressure (GPa) | Largest force (eV/Å) |
| --- | --- | --- | --- | --- | --- | --- | --- | --- |
| VASP | r2scan+rvv10 (spin) | 500 | Sb1Bi1 | 33.947 | 13 | −83.26436 |  | 0.1441 |
| VASP | r2scan+rvv10 | 600 | Sb1Bi1 | 33.571 | 13 | −83.28290 | 0.007 | 0.0181 |
| VASP | r2scan+rvv10 | 600 | Sb1Bi1 | 33.571 | 44 | −83.22922 | 0.111 | 0.2502 |
| VASP | r2scan+rvv10 | 600 | Sb1Bi1 | 33.233 | 44 | −83.23636 | −0.015 | 0.0023 |
| VASP | r2scan+rvv10 (spin) | 500 | Tl6Sb2 | 32.352 | 9 | −366.47746 |  | 0.0326 |
| VASP | r2scan+rvv10 | 600 | Tl6Sb2 | 30.336 | 9 | −366.65388 | 0.043 | 0.0132 |
| VASP | r2scan+rvv10 | 600 | Tl6Sb2 | 30.336 | 40 | −366.58746 | 0.023 | 0.0115 |
| VASP | r2scan+rvv10 | 600 | O1H2 | 650.000 | 1 | −15.06425 | −0.002 | 0.0013 |
| VASP | r2scan+rvv10 | 600 | O1H2 | 650.000 | 1 | −15.06427 | −0.002 | 0.0012 |
| VASP | r2scan+rvv10 (spin) | 500 | H24O12 | 7.553 | 6 | −189.25167 |  | 0.1471 |
| VASP | r2scan+rvv10 | 600 | H24O12 | 7.623 | 6 | −189.36404 | 0.038 | 0.0118 |
| VASP | r2scan+rvv10 | 600 | H24O12 | 7.623 | 16 | −189.36405 | −0.232 | 0.0119 |
| VASP | r2scan+rvv10 (spin) | 500 | H24O12 | 7.799 | 6 | −189.14530 |  | 0.1302 |
| VASP | r2scan+rvv10 | 600 | H24O12 | 7.701 | 6 | −189.29032 | 0.011 | 0.0062 |
| VASP | r2scan+rvv10 | 600 | H24O12 | 7.701 | 18 | −189.29003 | −0.193 | 0.0065 |
| VASP | r2scan+rvv10 (spin) | 500 | H8O4 | 6.227 | 12 | −63.04217 |  | 0.1829 |
| VASP | r2scan+rvv10 | 600 | H8O4 | 6.064 | 12 | −63.09340 | 0.126 | 0.0226 |
| VASP | r2scan+rvv10 | 600 | H8O4 | 6.064 | 40 | −63.09294 | −0.169 | 0.0225 |
| VASP | r2scan+rvv10 (spin) | 500 | Tl2O4H6 | 11.551 | 17 | −160.44468 |  | 0.5122 |
| VASP | r2scan+rvv10 | 600 | Tl2O4H6 | 11.038 | 10 | −160.50896 | 0.032 | 0.0183 |
| VASP | r2scan+rvv10 | 600 | Tl2O4H6 | 11.038 | 37 | −160.51176 | −0.059 | 0.0253 |
| VASP | r2scan+rvv10 (spin) | 500 | Sb11Bi1 | 31.934 | 8 | −336.37025 |  | 0.1683 |
| VASP | r2scan+rvv10 | 600 | Sb11Bi1 | 31.731 | 8 | −336.43074 | −0.032 | 0.0212 |
| VASP | r2scan+rvv10 | 600 | Sb11Bi1 | 31.731 | 24 | −336.41964 | −0.127 | 0.1569 |
| VASP | r2scan+rvv10 | 600 | Sb11Bi1 | 31.731 | 46 | −336.48697 | −0.157 | 0.1338 |
| VASP | r2scan+rvv10 | 600 | Sb11Bi1 | 31.342 | 46 | −336.51599 | −0.066 | 0.0127 |
| VASP | r2scan+rvv10 (spin) | 500 | Bi6Sb4 | 34.789 | 8 | −448.69453 |  | 0.1855 |
| VASP | r2scan+rvv10 | 600 | Bi6Sb4 | 33.367 | 8 | −448.97139 | 0.031 | 0.0186 |
| VASP | r2scan+rvv10 | 600 | Bi6Sb4 | 33.380 | 8 | −448.97145 | 0.038 | 0.0106 |
| VASP | r2scan+rvv10 | 600 | Bi6Sb4 | 33.380 | 24 | −448.43006 | 0.116 | 0.2086 |
| VASP | r2scan+rvv10 | 600 | Bi6Sb4 | 33.717 | 24 | −448.57263 | 0.048 | 0.0190 |
| VASP | r2scan+rvv10 (spin) | 500 | Sb2Tl4 | 32.585 | 9 | −261.19098 |  | 0.1098 |
| VASP | r2scan+rvv10 | 600 | Sb2Tl4 | 31.508 | 9 | −261.26289 | 0.011 | 0.0140 |
| VASP | r2scan+rvv10 | 600 | Sb2Tl4 | 31.862 | 15 | −261.24005 | −0.010 | 0.0012 |
| VASP | r2scan+rvv10 | 600 | Sb2Tl4 | 31.525 | 9 | −261.26275 | 0.066 | 0.0154 |
| VASP | r2scan+rvv10 | 600 | Sb2Tl4 | 31.824 | 15 | −261.23956 | 0.000 | 0.0151 |
| VASP | r2scan+rvv10 | 600 | Sb2Tl4 | 31.528 | 9 | −261.26301 | −0.006 | 0.0058 |
| VASP | r2scan+rvv10 | 600 | Sb2Tl4 | 31.625 | 69 | −261.26503 | −0.006 | 0.0086 |
| VASP | r2scan+rvv10 | 600 | Sb2Tl4 | 31.625 | 69 | −261.26504 | 0.006 | 0.0082 |
| VASP | r2scan+rvv10 (spin) | 500 | Bi8Sb4 | 35.161 | 7 | −564.42880 |  | 0.1043 |
| VASP | r2scan+rvv10 | 600 | Bi8Sb4 | 33.910 | 7 | −564.65318 | −0.038 | 0.0221 |
| VASP | r2scan+rvv10 | 600 | Bi8Sb4 | 33.870 | 7 | −564.65317 | −0.005 | 0.0098 |
| VASP | r2scan+rvv10 | 600 | Bi8Sb4 | 33.870 | 22 | −564.18102 | 0.103 | 0.1624 |
| VASP | r2scan+rvv10 | 600 | Bi8Sb4 | 34.200 | 22 | −564.31997 | −0.031 | 0.0161 |
| VASP | r2scan+rvv10 (spin) | 500 | Tl12Bi3Sb1 | 31.162 | 6 | −830.12433 |  | 0.1860 |
| VASP | r2scan+rvv10 | 600 | Tl12Bi3Sb1 | 29.971 | 6 | −830.85238 | −0.009 | 0.0197 |
| VASP | r2scan+rvv10 | 600 | Tl12Bi3Sb1 | 29.971 | 20 | −830.41994 | 0.160 | 0.0234 |
| VASP | r2scan+rvv10 (spin) | 500 | Tl9Bi2Sb1 | 31.111 | 6 | −614.73588 |  | 0.1632 |
| VASP | r2scan+rvv10 | 600 | Tl9Bi2Sb1 | 30.003 | 6 | −615.00849 | −0.008 | 0.0035 |
| VASP | r2scan+rvv10 | 600 | Tl9Bi2Sb1 | 30.003 | 24 | −614.74228 | 0.035 | 0.0141 |
| VASP | r2scan+rvv10 (spin) | 500 | Tl6Bi1Sb1 | 30.788 | 6 | −398.74693 |  | 0.0325 |
| VASP | r2scan+rvv10 | 600 | Tl6Bi1Sb1 | 29.741 | 9 | −399.11216 | 0.065 | 0.0045 |
| VASP | r2scan+rvv10 | 600 | Tl6Bi1Sb1 | 29.741 | 30 | −398.94288 | 0.163 | 0.0418 |
